# The study of self-trapping for S2: SbWS4F

Its other runs
| Program | Run | Functional | Cutoff or basis | Atoms | k-mesh | Energy (eV) | Levels round the gap (eV) |
| --- | --- | --- | --- | --- | --- | --- | --- |
| VASP | supercell | pbesol | 300 eV | 84 | one point | −526.34844 | 3.594 3.650 5.598 5.648 |
| VASP | supercell | r2scan+rvv10 | 420 eV | 84 | one point | −1409.89164 | 3.474 3.512 5.683 5.721 |
| VASP | supercell distorted for a carrier | pbesol | 300 eV | 84 | one point | −525.66907 | 3.632 3.672 4.676 5.507 |
| VASP | supercell distorted for a carrier | pbesol | 300 eV | 84 | one point | −525.88539 | 3.632 3.663 5.057 5.587 |
| VASP | supercell distorted for a carrier | pbesol | 300 eV | 84 | one point | −526.06423 | 3.647 3.674 5.212 5.559 |
| VASP | supercell distorted for a carrier | pbesol | 300 eV | 84 | one point | −525.36408 | 3.681 3.711 4.270 5.534 |
| VASP | supercell distorted for a carrier | r2scan+rvv10 | 420 eV | 84 | one point | −1408.73246 | 3.557 3.577 4.103 5.621 |
| VASP | supercell distorted for a carrier | r2scan+rvv10 | 420 eV | 84 | one point | −1409.15787 | 3.515 3.553 4.660 5.613 |
| VASP | supercell | pbesol | 300 eV | 84 | one point | −526.34545 | 3.598 3.658 5.591 5.640 |
| VASP | supercell | pbesol | 300 eV | 84 | one point | −526.34729 | 3.593 3.644 5.600 5.649 |
| VASP | supercell distorted for a carrier | pbesol | 300 eV | 84 | one point | −525.64199 | 3.682 3.713 4.889 5.245 |
| VASP | supercell distorted for a carrier | pbesol | 300 eV | 84 | one point | −526.07183 | 3.695 3.727 5.199 5.372 |
| VASP | supercell distorted for a carrier | r2scan+rvv10 | 420 eV | 84 | one point | −1409.55248 | 3.567 3.590 5.300 5.495 |
